# Thermal conductivity of the lattice: MnAsTe4F, polymorph S40

The nominal charges in MnAsTe4F are Mn +4, As +5, Te -2 and F -1.

Thermal conductivity of the lattice of polymorph S40, from three-phonon and isotope scattering in the learned potential (phono3py, relaxation times, with the terms between branches)
| T (K) | Mean over directions (W/(m K)) | Share from coherence between branches |
| --- | --- | --- |
| 100 | 0.492 | 46% |
| 200 | 0.440 | 66% |
| 300 | 0.414 | 75% |
| 600 | 0.379 | 86% |
| 900 | 0.359 | 90% |

At 300 K, in W/(m K)
| Mean | Error bar | Along a | Along b | Along c | Mean with 30 nm grains |
| --- | --- | --- | --- | --- | --- |
| 0.41 | ±0.04 | 0.577 | 0.281 | 0.384 | 0.408 |

Sources of the error bar of S40, added in quadrature
| Source | Arithmetic | Change (W/(m K)) |
| --- | --- | --- |
| Mesh, carried on to an endless one | (0.414 − 0.404)/(∛(195/80) − 1) | 0.029 |
| Range of the constants | 0.428 − 0.404 | 0.024 |

Diffusivity κ/C and effusivity √(κC) of S40, from the mean conductivity and the harmonic heat capacity
| T (K) | κ (W/(m K)) | C (MJ/(m³ K)) | Diffusivity (mm²/s) | Effusivity (W √s/(m² K)) |
| --- | --- | --- | --- | --- |
| 100 | 0.492 | 1.19 | 0.412 | 770 |
| 300 | 0.414 | 1.52 | 0.272 | 790 |
| 600 | 0.379 | 1.57 | 0.241 | 770 |

The modes of S40 at 300 K, with medians weighted by the heat carried as particles
| Median frequency (THz) | Speed (km/s) | Lifetime (ps) | Mean free path (nm) |
| --- | --- | --- | --- |
| 1.4 | 1.14 | 0.72 | 0.70 |

Anharmonicity of S40
| T (K) | Width ÷ frequency, capped at 100%, mean by heat capacity | Heat capacity in overdamped modes | Anharmonic share of the rms force |
| --- | --- | --- | --- |
| 100 | 5.2% | 0.0% | 27% |
| 300 | 14.6% | 0.4% | 45% |
| 600 | 28.2% | 1.3% | 60% |

Limits and warnings
The bar is the mean's alone, and covers the mesh and the range of the third-order constants, but those constants weren't tested against DFT for S40. It doesn't cover the harmonic supercell's size, four-phonon scattering, the shift of frequencies with temperature or defects, which may matter more.
In S40 the modes' widths at 300 K average 15% of their frequencies, counting none as over 100%, and modes wider than their frequency hold 0.4% of the heat capacity. The theory takes the widths to be small, so the value is far rougher than its bar.
This is the lattice's part alone. If it is a metal, as in the DFT that relaxed it, the electrons carry heat too and scatter the phonons, and both are left out.
For these phonons DFT's structure of S40 was relaxed afresh in the learned potential, which changed it by −1.3% in volume and up to 0.45 Å in an atom's place. The phonons are those of the result, which can differ from the search's structure too.
With the force constants interpolated between the supercell's own wave vectors, S40 has imaginary modes down to 0.17i THz, which are left out of any sum that meets them. At q = (1/8, 0, −3/8) in the conventional cell's reciprocal axes, interpolation gives 0.12i THz, and a supercell that holds that wave vector gives 0.31 THz. So that mode is an artefact of the interpolation.
The potential has no spins, so magnetic order, its heat capacity and its coupling to the lattice are left out.
In S40 45% of the rms force at 300 K isn't harmonic, so its values at that temperature and above are rough.
No separate long-range electric term is added to the phonons, so the splitting of longitudinal from transverse optical modes is missing at Γ and rough near it.
The values are for a perfect crystal, and assume that the phase survives at each temperature.

Wall time and hardware
The test of anharmonicity, the third-order constants and phono3py's three runs, in the learned potential, for S40 (28 atoms in the cell): 732 s on one H100 and 20 CPU cores, both shared with up to five other calculations.


